# Phonons of BeO in DFT: Be3V3Cu2IO12

Calculated with VASP (r²SCAN+rVV10) and phonopy.

## The displacements

| Run | Atom | Displacement (Å) | Energy above the undisplaced cell (meV) | Restoring force over displacement (eV/Å²) | Electronic steps |
| --- | --- | --- | --- | --- | --- |
| 1 | Be 1 | 0.0052 0.0091 −0.0170 | 4.01 | 15.916 | 10 |
| 2 | O 49 | 0.0052 0.0091 −0.0170 | 4.97 | 20.603 | 10 |
| 3 | Be 1 | −0.0052 −0.0091 0.0170 | 4.09 | 16.229 | 10 |
| 4 | O 49 | −0.0052 −0.0091 0.0170 | 4.89 | 20.340 | 10 |

## The run that the report quotes

```
DAV:   4    -0.774259878613E+03   -0.23347E-01   -0.25405E-01   872   0.196E+00    0.109E+00
DAV:   5    -0.774230587958E+03    0.29291E-01   -0.12964E-01   872   0.128E+00    0.467E-02
DAV:   6    -0.774230746921E+03   -0.15896E-03   -0.20386E-03   712   0.161E-01    0.243E-02
DAV:   7    -0.774230758621E+03   -0.11700E-04   -0.49699E-05   808   0.314E-02    0.187E-02
DAV:   8    -0.774230747329E+03    0.11292E-04   -0.82667E-06   552   0.136E-02    0.852E-03
DAV:   9    -0.774230743589E+03    0.37407E-05   -0.67132E-06   496   0.591E-03    0.272E-03
DAV:  10    -0.774230743098E+03    0.49048E-06   -0.55139E-07   424   0.386E-03
   1 F= -.77423074E+03 E0= -.77423074E+03  d E =-.346104E-16
```

```
  FREE ENERGIE OF THE ION-ELECTRON SYSTEM (eV)
  ---------------------------------------------------
  free  energy   TOTEN  =      -774.23074310 eV

  energy  without entropy=     -774.23074310  energy(sigma->0) =     -774.23074310
 POSITION                                       TOTAL-FORCE (eV/Angst)
 -----------------------------------------------------------------------------------
     -5.38141      1.55348     -4.37062         0.003804      0.006526      0.017923
     -2.69071      1.55348     -4.37062         0.009162      0.006341      0.001226
     -0.00000     10.87436     -4.37062         0.000319     -0.001371      0.002962
     -5.38141      6.21392     -4.37062         0.000053     -0.002427      0.001720
     -2.69071      6.21392     -4.37062        -0.001251     -0.000816      0.000548
     -0.00000      6.21392     -4.37062        -0.011267      0.007477      0.003611
      1.34535      8.54414     -4.37062        -0.004576      0.004345      0.001455
     -4.03606      3.88370     -4.37062         0.006030      0.003343     -0.000621
     -1.34535      3.88370     -4.37062        -0.001987     -0.001236      0.002144
      1.34535      3.88370     -4.37062        -0.000412     -0.013271      0.006352
     -4.03606      8.54414     -4.37062         0.001272     -0.009229      0.003306
     -1.34536      8.54414     -4.37062         0.000645      0.000880      0.001016
     -5.38141      1.55348     -0.00077        -0.001261     -0.001028     -0.002245
     -2.69071      1.55348     -0.00077         0.007473     -0.000290     -0.008245
     -0.00000      1.55348     -0.00077         0.014913      0.025558     -0.086205
     -5.38141      6.21392     -0.00077        -0.011241     -0.001579     -0.001767
     -2.69071      6.21392     -0.00077        -0.000242     -0.001862     -0.002789
     -0.00000      6.21392     -0.00077         0.000276     -0.002937     -0.002682
     -6.72676      3.88370     -0.00077         0.000160      0.010699     -0.009608
     -4.03606      3.88370     -0.00077         0.000892      0.000942     -0.003058
     -1.34535      3.88370     -0.00077         0.012236     -0.008377     -0.003001
     -6.72676     -0.77674     -0.00077        -0.010999     -0.010704      0.001411
     -4.03606     -0.77674     -0.00077        -0.002887     -0.001506     -0.002854
     -1.34536      8.54414     -0.00077         0.000903      0.006324     -0.012354
     -4.03606      0.77674     -6.55554         0.003580      0.031019     -0.052158
     -1.34535     10.09761     -6.55554        -0.002343      0.002757     -0.004253
      1.34535     10.09761     -6.55554        -0.000721     -0.004538     -0.003881
     -4.03606      5.43718     -6.55554         0.000950     -0.008184     -0.005284
     -1.34535      5.43718     -6.55554        -0.004730     -0.001977     -0.002138
      1.34535      5.43718     -6.55554         0.036984      0.038081     -0.058397
     -5.38141      3.10696     -6.55554         0.014036      0.030260     -0.044355
     -2.69070      3.10696     -6.55554        -0.006809      0.000111     -0.007146
      0.00000      3.10696     -6.55554        -0.007405     -0.004416     -0.000626
     -5.38141      7.76740     -6.55554         0.003228     -0.009598     -0.002217
     -2.69071      7.76740     -6.55554         0.003147     -0.001811     -0.002016
     -0.00000      7.76740     -6.55554         0.001749      0.007024     -0.004769
     -4.03606      0.77674     -2.18570         0.001859     -0.000242      0.003327
     -1.34535      0.77674     -2.18570         0.002576      0.000904      0.006548
     -6.72676      5.43718     -2.18570        -0.000709      0.001210      0.010592
     -4.03606      5.43718     -2.18570        -0.001571      0.000768      0.001295
     -1.34535      5.43718     -2.18570        -0.000744     -0.002707      0.002104
     -6.72676      0.77674     -2.18570        -0.001532     -0.002429      0.005812
     -5.38141      3.10696     -2.18570        -0.000801      0.003037      0.002520
     -2.69070      3.10696     -2.18570         0.002342      0.000625      0.001723
      0.00000      3.10696     -2.18570        -0.001283     -0.000366      0.015314
     -5.38141     -1.55348     -2.18570        -0.002036     -0.002285      0.003760
     -2.69071      7.76740     -2.18570         0.001175     -0.000146      0.000568
     -0.00000      7.76740     -2.18570        -0.000114      0.002610      0.000871
     -5.37617      1.56256     -7.10633        -0.102907     -0.183032      0.355826
     -2.69071      1.55348     -7.08930         0.017477     -0.006729      0.011934
     -0.00000     10.87436     -7.08930         0.002504      0.003994      0.002871
     -5.38141      6.21392     -7.08930        -0.000964      0.005103      0.003172
     -2.69071      6.21392     -7.08930         0.002485      0.004015      0.002873
     -0.00000      6.21392     -7.08930         0.012345     -0.005212      0.010892
      1.34535      8.54414     -7.08930        -0.010797      0.010663      0.011298
     -4.03606      3.88370     -7.08930         0.014002      0.028170      0.012059
     -1.34535      3.88370     -7.08930         0.005265      0.001531      0.003197
      1.34535      3.88370     -7.08930         0.015115      0.023866      0.010019
     -4.03606      8.54414     -7.08930        -0.011947      0.009984      0.010337
     -1.34536      8.54414     -7.08930        -0.001176     -0.002488      0.003331
     -5.38141      1.55348     -2.71946        -0.000289     -0.001353     -0.005919
     -2.69071      1.55348     -2.71946        -0.004242     -0.001851     -0.004438
     -0.00000      1.55348     -2.71946        -0.000773     -0.001162     -0.005950
     -5.38141      6.21392     -2.71946         0.002304      0.001122     -0.003707
     -2.69071      6.21392     -2.71946         0.000494      0.000466     -0.000771
     -0.00000      6.21392     -2.71946         0.002918     -0.001402     -0.004832
     -6.72676      3.88370     -2.71946         0.001273     -0.004540     -0.004718
     -4.03606      3.88370     -2.71946        -0.001693     -0.001737     -0.002088
     -1.34535      3.88370     -2.71946        -0.002326      0.001808     -0.004966
     -6.72676     -0.77674     -2.71946         0.002895      0.004952     -0.009035
     -4.03606     -0.77674     -2.71946         0.000269      0.002416     -0.003802
     -1.34536      8.54414     -2.71946        -0.000533     -0.002413     -0.002083
     -4.03606      0.77674     -4.90438        -0.028667      0.009933     -0.029165
     -1.34535     10.09761     -4.90438        -0.002536     -0.000664      0.001584
      1.34535     10.09761     -4.90438         0.001040     -0.000083      0.001286
     -4.03606      5.43718     -4.90438        -0.000659      0.000752      0.002739
     -1.34535      5.43718     -4.90438         0.004468      0.000956      0.000383
      1.34535      5.43718     -4.90438         0.030680      0.014920     -0.042818
     -5.38141      3.10696     -4.90438        -0.002795     -0.024984     -0.015839
     -2.69070      3.10696     -4.90438        -0.001399     -0.001694      0.003058
      0.00000      3.10696     -4.90438         0.003033      0.004588     -0.001182
     -5.38141      7.76740     -4.90438        -0.000769      0.006513     -0.001328
     -2.69071      7.76740     -4.90438        -0.001849      0.002661      0.000563
     -0.00000      7.76740     -4.90438         0.002057     -0.003988      0.001103
     -4.03606      0.77674     -0.53453        -0.000859      0.000949      0.001284
     -1.34535      0.77674     -0.53453        -0.017403     -0.012947     -0.013665
     -6.72676      5.43718     -0.53453         0.019668     -0.018382     -0.029800
     -4.03606      5.43718     -0.53453         0.002950     -0.000189      0.000565
     -1.34535      5.43718     -0.53453        -0.001662      0.004541      0.000486
     -6.72676      0.77674     -0.53453         0.002034      0.005214     -0.001152
     -5.38141      3.10696     -0.53453         0.000400     -0.002261      0.001708
     -2.69070      3.10696     -0.53453        -0.004793      0.000008      0.001173
      0.00000      3.10696     -0.53453        -0.002844      0.031600     -0.046507
     -5.38141     -1.55348     -0.53453         0.005784      0.002700     -0.001274
     -2.69071      7.76740     -0.53453         0.000676      0.000047      0.002770
     -0.00000      7.76740     -0.53453        -0.001097     -0.001869      0.003092
 -----------------------------------------------------------------------------------
    total drift:                               -0.000193     -0.000553      0.000341
```

## Frequencies at the wave vectors that the supercell holds, in THz

(0.000, 0.000, 0.500): 7.15 7.15 7.15 7.15 13.71 13.71 20.91 20.91 20.91 20.91 30.63 30.63

(0.333, −0.167, 0.167): 8.63 9.52 13.44 14.27 16.35 19.26 20.09 20.46 21.19 21.47 25.62 30.71

(0.333, −0.167, −0.333): 9.57 10.55 13.08 14.37 15.38 18.00 20.40 20.66 21.03 21.18 27.64 30.36

(0.000, 0.500, 0.000): 9.83 12.76 15.03 18.14 18.48 19.39 19.91 20.60 20.83 20.88 26.34 27.26

(−0.333, −0.333, 0.333): 12.35 12.35 17.02 19.19 19.34 19.34 20.07 20.07 21.93 22.06 25.36 25.36

(0.500, 0.500, 0.500): 12.44 12.44 12.71 12.71 19.75 19.75 20.33 20.33 21.72 21.72 27.98 27.98

(−0.333, −0.333, −0.167): 14.10 14.10 16.15 18.61 18.61 20.04 20.04 20.06 21.73 22.01 24.74 24.74

Further known sources of error: the phonons' missing dipole–dipole term.
